# Phonon polaritons: NaZn2AsSe, polymorph S233

The nominal charges in NaZn2AsSe are Na +1, Zn +2, As -3 and Se -2.

Settings, polymorph S233 of NaZn2AsSe
Our DFT code, 500 eV, 0 K, no spin or spin–orbit coupling; structure and forces: r²SCAN+rVV10; field response: r²SCAN
not calculated: line widths, free carriers

Widest hyperbolic ranges of the undamped permittivity (a weak mode's narrow break can end one,
  so the unbroken band may be wider), polymorph S233 of NaZn2AsSe
cm⁻¹     µm
184–205  48.8–54.4
154–174  57.4–65.1
282–299  33.5–35.4

Surface polaritons: where the undamped ε rises through −1 at the top of its widest band under −1
x: 181 cm⁻¹ (of its highest band: 297)
y: 181 cm⁻¹ (of its highest band: 297)
z: 203 cm⁻¹ (of its highest band: 226)
a break under 0.5 cm⁻¹ doesn't end a band here, and crossings within 1 cm⁻¹ of a mode count only as the end of the widest
